# Phonons of Cs5Re3S7 in DFT: Cs3ReS3F

Calculated with VASP (r²SCAN+rVV10) and phonopy.

## The displacements

| Run | Atom | Displacement (Å) | Energy above the undisplaced cell (meV) | Restoring force over displacement (eV/Å²) | Electronic steps |
| --- | --- | --- | --- | --- | --- |
| 1 | S 1 | −0.0098 −0.0174 0.0000 | 1.47 | 6.745 | 15 |
| 2 | S 1 | −0.0200 0.0000 0.0000 | 1.42 | 6.735 | 15 |
| 3 | S 1 | −0.0098 −0.0057 −0.0165 | 0.58 | 2.131 | 15 |
| 4 | S 2 | −0.0098 −0.0174 0.0000 | 1.42 | 7.226 | 14 |
| 5 | S 2 | −0.0200 0.0000 0.0000 | 0.52 | 3.056 | 15 |
| 6 | S 2 | −0.0098 −0.0057 −0.0165 | 1.21 | 6.231 | 14 |
| 7 | S 3 | −0.0098 −0.0174 0.0000 | 1.55 | 7.519 | 15 |
| 8 | S 3 | −0.0200 0.0000 0.0000 | 2.38 | 12.521 | 15 |
| 9 | S 3 | −0.0098 −0.0057 −0.0165 | 1.44 | 7.537 | 15 |
| 10 | S 4 | −0.0098 −0.0174 0.0000 | 2.00 | 8.759 | 15 |
| 11 | S 4 | −0.0200 0.0000 0.0000 | 1.98 | 8.765 | 14 |
| 12 | S 4 | −0.0098 −0.0057 −0.0165 | 3.11 | 14.256 | 14 |
| 13 | S 5 | −0.0098 −0.0174 0.0000 | 2.43 | 12.548 | 15 |
| 14 | S 5 | −0.0200 0.0000 0.0000 | 1.50 | 7.546 | 14 |
| 15 | S 5 | −0.0098 −0.0057 −0.0165 | 1.42 | 7.560 | 16 |
| 16 | S 6 | −0.0098 −0.0174 0.0000 | 0.52 | 3.052 | 16 |
| 17 | S 6 | −0.0200 0.0000 0.0000 | 1.45 | 7.216 | 15 |
| 18 | S 6 | −0.0098 −0.0057 −0.0165 | 1.26 | 6.253 | 14 |
| 19 | S 7 | −0.0098 −0.0174 0.0000 | 2.64 | 12.109 | 14 |
| 20 | S 7 | −0.0200 0.0000 0.0000 | 2.64 | 12.100 | 15 |
| 21 | S 7 | −0.0098 −0.0057 −0.0165 | 3.16 | 14.187 | 15 |
| 22 | S 8 | −0.0098 −0.0174 0.0000 | 1.98 | 10.889 | 15 |
| 23 | S 8 | −0.0200 0.0000 0.0000 | 2.00 | 10.918 | 14 |
| 24 | S 8 | −0.0098 −0.0057 −0.0165 | 1.99 | 10.668 | 15 |
| 25 | S 9 | −0.0098 −0.0174 0.0000 | 0.61 | 2.868 | 14 |
| 26 | S 9 | −0.0200 0.0000 0.0000 | 1.33 | 6.628 | 15 |
| 27 | S 9 | −0.0098 −0.0057 −0.0165 | 1.47 | 7.293 | 14 |
| 28 | S 10 | −0.0098 −0.0174 0.0000 | 2.52 | 11.844 | 14 |
| 29 | S 10 | −0.0200 0.0000 0.0000 | 1.53 | 7.767 | 15 |
| 30 | S 10 | −0.0098 −0.0057 −0.0165 | 1.52 | 7.791 | 15 |
| 31 | S 11 | −0.0098 −0.0174 0.0000 | 1.52 | 7.331 | 14 |
| 32 | S 11 | −0.0200 0.0000 0.0000 | 1.53 | 7.361 | 15 |
| 33 | S 11 | −0.0098 −0.0057 −0.0165 | 2.21 | 12.066 | 15 |
| 34 | S 12 | −0.0098 −0.0174 0.0000 | 1.53 | 7.748 | 15 |
| 35 | S 12 | −0.0200 0.0000 0.0000 | 2.49 | 11.842 | 14 |
| 36 | S 12 | −0.0098 −0.0057 −0.0165 | 1.47 | 7.825 | 14 |
| 37 | S 13 | −0.0098 −0.0174 0.0000 | 1.34 | 6.601 | 13 |
| 38 | S 13 | −0.0200 0.0000 0.0000 | 0.64 | 2.859 | 16 |
| 39 | S 13 | −0.0098 −0.0057 −0.0165 | 1.49 | 7.291 | 15 |
| 40 | S 14 | −0.0098 −0.0174 0.0000 | 1.36 | 7.135 | 14 |
| 41 | S 14 | −0.0200 0.0000 0.0000 | 1.34 | 7.136 | 15 |
| 42 | S 14 | −0.0098 −0.0057 −0.0165 | 0.73 | 4.020 | 14 |
| 43 | Cs 15 | −0.0098 −0.0174 0.0000 | 0.39 | 2.097 | 14 |
| 44 | Cs 15 | −0.0200 0.0000 0.0000 | 0.40 | 2.088 | 14 |
| 45 | Cs 15 | −0.0098 −0.0057 −0.0165 | 0.40 | 2.054 | 15 |
| 46 | Cs 16 | −0.0098 −0.0174 0.0000 | 0.38 | 1.984 | 14 |
| 47 | Cs 16 | −0.0200 0.0000 0.0000 | 0.56 | 2.807 | 15 |
| 48 | Cs 16 | −0.0098 −0.0057 −0.0165 | 0.38 | 2.088 | 15 |
| 49 | Cs 17 | −0.0098 −0.0174 0.0000 | 0.31 | 1.933 | 14 |
| 50 | Cs 17 | −0.0200 0.0000 0.0000 | 0.29 | 1.936 | 14 |
| 51 | Cs 17 | −0.0098 −0.0057 −0.0165 | 0.27 | 1.890 | 16 |
| 52 | Cs 18 | −0.0098 −0.0174 0.0000 | 0.46 | 2.182 | 15 |
| 53 | Cs 18 | −0.0200 0.0000 0.0000 | 0.46 | 2.178 | 14 |
| 54 | Cs 18 | −0.0098 −0.0057 −0.0165 | 0.38 | 2.416 | 16 |
| 55 | Cs 19 | −0.0098 −0.0174 0.0000 | 0.40 | 1.829 | 15 |
| 56 | Cs 19 | −0.0200 0.0000 0.0000 | 0.48 | 1.899 | 14 |
| 57 | Cs 19 | −0.0098 −0.0057 −0.0165 | 0.49 | 1.907 | 16 |
| 58 | Cs 20 | −0.0098 −0.0174 0.0000 | 0.55 | 2.815 | 16 |
| 59 | Cs 20 | −0.0200 0.0000 0.0000 | 0.39 | 1.972 | 14 |
| 60 | Cs 20 | −0.0098 −0.0057 −0.0165 | 0.38 | 2.107 | 14 |
| 61 | Cs 21 | −0.0098 −0.0174 0.0000 | 0.24 | 2.009 | 14 |
| 62 | Cs 21 | −0.0200 0.0000 0.0000 | 0.25 | 2.001 | 14 |
| 63 | Cs 21 | −0.0098 −0.0057 −0.0165 | 0.30 | 2.637 | 15 |
| 64 | Cs 22 | −0.0098 −0.0174 0.0000 | 0.45 | 1.904 | 14 |
| 65 | Cs 22 | −0.0200 0.0000 0.0000 | 0.37 | 1.812 | 14 |
| 66 | Cs 22 | −0.0098 −0.0057 −0.0165 | 0.45 | 1.909 | 15 |
| 67 | Cs 23 | −0.0098 −0.0174 0.0000 | 0.51 | 2.650 | 15 |
| 68 | Cs 23 | −0.0200 0.0000 0.0000 | 0.47 | 2.336 | 14 |
| 69 | Cs 23 | −0.0098 −0.0057 −0.0165 | 0.42 | 2.368 | 14 |
| 70 | Cs 24 | −0.0098 −0.0174 0.0000 | 0.47 | 2.340 | 14 |
| 71 | Cs 24 | −0.0200 0.0000 0.0000 | 0.51 | 2.619 | 15 |
| 72 | Cs 24 | −0.0098 −0.0057 −0.0165 | 0.41 | 2.362 | 15 |
| 73 | Re 25 | −0.0098 −0.0174 0.0000 | 6.28 | 31.535 | 15 |
| 74 | Re 25 | −0.0200 0.0000 0.0000 | 6.34 | 31.477 | 17 |
| 75 | Re 25 | −0.0098 −0.0057 −0.0165 | 6.76 | 33.053 | 14 |
| 76 | Re 26 | −0.0098 −0.0174 0.0000 | 6.01 | 30.069 | 14 |
| 77 | Re 26 | −0.0200 0.0000 0.0000 | 6.01 | 30.213 | 14 |
| 78 | Re 26 | −0.0098 −0.0057 −0.0165 | 6.03 | 29.795 | 14 |
| 79 | Re 27 | −0.0098 −0.0174 0.0000 | 6.00 | 30.225 | 15 |
| 80 | Re 27 | −0.0200 0.0000 0.0000 | 6.04 | 30.027 | 15 |
| 81 | Re 27 | −0.0098 −0.0057 −0.0165 | 6.03 | 29.750 | 15 |
| 82 | Re 28 | −0.0098 −0.0174 0.0000 | 5.73 | 30.203 | 14 |
| 83 | Re 28 | −0.0200 0.0000 0.0000 | 6.14 | 31.394 | 15 |
| 84 | Re 28 | −0.0098 −0.0057 −0.0165 | 5.98 | 30.503 | 14 |
| 85 | Re 29 | −0.0098 −0.0174 0.0000 | 6.15 | 31.413 | 15 |
| 86 | Re 29 | −0.0200 0.0000 0.0000 | 5.81 | 30.229 | 14 |
| 87 | Re 29 | −0.0098 −0.0057 −0.0165 | 6.03 | 30.450 | 14 |
| 88 | Re 30 | −0.0098 −0.0174 0.0000 | 6.25 | 30.239 | 17 |
| 89 | Re 30 | −0.0200 0.0000 0.0000 | 6.25 | 30.305 | 15 |
| 90 | Re 30 | −0.0098 −0.0057 −0.0165 | 6.30 | 30.166 | 16 |
| 91 | S 1 | 0.0098 0.0174 −0.0000 | 1.19 | 6.557 | 15 |
| 92 | S 1 | 0.0200 −0.0000 −0.0000 | 1.24 | 6.544 | 13 |
| 93 | S 1 | 0.0098 0.0057 0.0165 | 0.28 | 2.164 | 14 |
| 94 | S 2 | 0.0098 0.0174 −0.0000 | 1.52 | 7.473 | 15 |
| 95 | S 2 | 0.0200 −0.0000 −0.0000 | 0.70 | 3.027 | 14 |
| 96 | S 2 | 0.0098 0.0057 0.0165 | 1.32 | 6.487 | 15 |
| 97 | S 3 | 0.0098 0.0174 −0.0000 | 1.46 | 7.552 | 14 |
| 98 | S 3 | 0.0200 −0.0000 −0.0000 | 2.46 | 11.703 | 14 |
| 99 | S 3 | 0.0098 0.0057 0.0165 | 1.58 | 7.568 | 15 |
| 100 | S 4 | 0.0098 0.0174 −0.0000 | 1.50 | 8.738 | 14 |
| 101 | S 4 | 0.0200 −0.0000 −0.0000 | 1.52 | 8.709 | 16 |
| 102 | S 4 | 0.0098 0.0057 0.0165 | 2.77 | 15.150 | 15 |
| 103 | S 5 | 0.0098 0.0174 −0.0000 | 2.41 | 11.682 | 15 |
| 104 | S 5 | 0.0200 −0.0000 −0.0000 | 1.52 | 7.537 | 17 |
| 105 | S 5 | 0.0098 0.0057 0.0165 | 1.60 | 7.561 | 16 |
| 106 | S 6 | 0.0098 0.0174 −0.0000 | 0.69 | 3.024 | 15 |
| 107 | S 6 | 0.0200 −0.0000 −0.0000 | 1.49 | 7.474 | 15 |
| 108 | S 6 | 0.0098 0.0057 0.0165 | 1.28 | 6.457 | 14 |
| 109 | S 7 | 0.0098 0.0174 −0.0000 | 2.03 | 11.299 | 14 |
| 110 | S 7 | 0.0200 −0.0000 −0.0000 | 2.04 | 11.293 | 14 |
| 111 | S 7 | 0.0098 0.0057 0.0165 | 2.33 | 13.312 | 15 |
| 112 | S 8 | 0.0098 0.0174 −0.0000 | 2.54 | 11.743 | 14 |
| 113 | S 8 | 0.0200 −0.0000 −0.0000 | 2.52 | 11.729 | 14 |
| 114 | S 8 | 0.0098 0.0057 0.0165 | 2.44 | 11.511 | 14 |
| 115 | S 9 | 0.0098 0.0174 −0.0000 | 0.53 | 2.856 | 14 |
| 116 | S 9 | 0.0200 −0.0000 −0.0000 | 1.27 | 6.405 | 15 |
| 117 | S 9 | 0.0098 0.0057 0.0165 | 1.38 | 7.012 | 14 |
| 118 | S 10 | 0.0098 0.0174 −0.0000 | 2.38 | 12.661 | 16 |
| 119 | S 10 | 0.0200 −0.0000 −0.0000 | 1.55 | 7.746 | 16 |
| 120 | S 10 | 0.0098 0.0057 0.0165 | 1.60 | 7.783 | 14 |
| 121 | S 11 | 0.0098 0.0174 −0.0000 | 1.42 | 7.359 | 14 |
| 122 | S 11 | 0.0200 −0.0000 −0.0000 | 1.40 | 7.353 | 15 |
| 123 | S 11 | 0.0098 0.0057 0.0165 | 2.44 | 11.224 | 14 |
| 124 | S 12 | 0.0098 0.0174 −0.0000 | 1.56 | 7.711 | 15 |
| 125 | S 12 | 0.0200 −0.0000 −0.0000 | 2.41 | 12.658 | 15 |
| 126 | S 12 | 0.0098 0.0057 0.0165 | 1.64 | 7.796 | 15 |
| 127 | S 13 | 0.0098 0.0174 −0.0000 | 1.25 | 6.393 | 15 |
| 128 | S 13 | 0.0200 −0.0000 −0.0000 | 0.50 | 2.858 | 14 |
| 129 | S 13 | 0.0098 0.0057 0.0165 | 1.36 | 6.998 | 15 |
| 130 | S 14 | 0.0098 0.0174 −0.0000 | 1.54 | 7.338 | 15 |
| 131 | S 14 | 0.0200 −0.0000 −0.0000 | 1.55 | 7.319 | 14 |
| 132 | S 14 | 0.0098 0.0057 0.0165 | 0.87 | 3.982 | 15 |
| 133 | Cs 15 | 0.0098 0.0174 −0.0000 | 0.45 | 2.089 | 14 |
| 134 | Cs 15 | 0.0200 −0.0000 −0.0000 | 0.44 | 2.095 | 14 |
| 135 | Cs 15 | 0.0098 0.0057 0.0165 | 0.42 | 2.049 | 16 |
| 136 | Cs 16 | 0.0098 0.0174 −0.0000 | 0.42 | 1.995 | 14 |
| 137 | Cs 16 | 0.0200 −0.0000 −0.0000 | 0.56 | 2.790 | 14 |
| 138 | Cs 16 | 0.0098 0.0057 0.0165 | 0.46 | 2.070 | 14 |
| 139 | Cs 17 | 0.0098 0.0174 −0.0000 | 0.46 | 1.908 | 14 |
| 140 | Cs 17 | 0.0200 −0.0000 −0.0000 | 0.48 | 1.910 | 14 |
| 141 | Cs 17 | 0.0098 0.0057 0.0165 | 0.50 | 1.923 | 14 |
| 142 | Cs 18 | 0.0098 0.0174 −0.0000 | 0.42 | 2.202 | 15 |
| 143 | Cs 18 | 0.0200 −0.0000 −0.0000 | 0.42 | 2.193 | 15 |
| 144 | Cs 18 | 0.0098 0.0057 0.0165 | 0.57 | 2.343 | 15 |
| 145 | Cs 19 | 0.0098 0.0174 −0.0000 | 0.32 | 1.756 | 16 |
| 146 | Cs 19 | 0.0200 −0.0000 −0.0000 | 0.28 | 1.923 | 14 |
| 147 | Cs 19 | 0.0098 0.0057 0.0165 | 0.27 | 1.911 | 14 |
| 148 | Cs 20 | 0.0098 0.0174 −0.0000 | 0.58 | 2.787 | 16 |
| 149 | Cs 20 | 0.0200 −0.0000 −0.0000 | 0.40 | 1.955 | 15 |
| 150 | Cs 20 | 0.0098 0.0057 0.0165 | 0.46 | 2.084 | 15 |
| 151 | Cs 21 | 0.0098 0.0174 −0.0000 | 0.55 | 1.963 | 15 |
| 152 | Cs 21 | 0.0200 −0.0000 −0.0000 | 0.55 | 1.968 | 14 |
| 153 | Cs 21 | 0.0098 0.0057 0.0165 | 0.76 | 2.631 | 15 |
| 154 | Cs 22 | 0.0098 0.0174 −0.0000 | 0.31 | 1.922 | 14 |
| 155 | Cs 22 | 0.0200 −0.0000 −0.0000 | 0.35 | 1.762 | 15 |
| 156 | Cs 22 | 0.0098 0.0057 0.0165 | 0.32 | 1.915 | 15 |
| 157 | Cs 23 | 0.0098 0.0174 −0.0000 | 0.55 | 2.668 | 14 |
| 158 | Cs 23 | 0.0200 −0.0000 −0.0000 | 0.47 | 2.390 | 16 |
| 159 | Cs 23 | 0.0098 0.0057 0.0165 | 0.53 | 2.357 | 15 |
| 160 | Cs 24 | 0.0098 0.0174 −0.0000 | 0.47 | 2.395 | 16 |
| 161 | Cs 24 | 0.0200 −0.0000 −0.0000 | 0.56 | 2.690 | 15 |
| 162 | Cs 24 | 0.0098 0.0057 0.0165 | 0.53 | 2.362 | 15 |
| 163 | Re 25 | 0.0098 0.0174 −0.0000 | 6.13 | 30.538 | 16 |
| 164 | Re 25 | 0.0200 −0.0000 −0.0000 | 6.07 | 30.636 | 14 |
| 165 | Re 25 | 0.0098 0.0057 0.0165 | 6.47 | 33.088 | 15 |
| 166 | Re 26 | 0.0098 0.0174 −0.0000 | 6.21 | 31.083 | 15 |
| 167 | Re 26 | 0.0200 −0.0000 −0.0000 | 6.08 | 30.182 | 15 |
| 168 | Re 26 | 0.0098 0.0057 0.0165 | 6.08 | 30.692 | 14 |
| 169 | Re 27 | 0.0098 0.0174 −0.0000 | 6.07 | 30.192 | 13 |
| 170 | Re 27 | 0.0200 −0.0000 −0.0000 | 6.18 | 31.094 | 15 |
| 171 | Re 27 | 0.0098 0.0057 0.0165 | 6.08 | 30.754 | 16 |
| 172 | Re 28 | 0.0098 0.0174 −0.0000 | 6.35 | 30.171 | 15 |
| 173 | Re 28 | 0.0200 −0.0000 −0.0000 | 6.21 | 30.333 | 16 |
| 174 | Re 28 | 0.0098 0.0057 0.0165 | 6.04 | 29.587 | 14 |
| 175 | Re 29 | 0.0098 0.0174 −0.0000 | 6.20 | 30.338 | 15 |
| 176 | Re 29 | 0.0200 −0.0000 −0.0000 | 6.27 | 30.175 | 15 |
| 177 | Re 29 | 0.0098 0.0057 0.0165 | 5.99 | 29.563 | 13 |
| 178 | Re 30 | 0.0098 0.0174 −0.0000 | 6.03 | 31.226 | 15 |
| 179 | Re 30 | 0.0200 −0.0000 −0.0000 | 6.03 | 31.325 | 14 |
| 180 | Re 30 | 0.0098 0.0057 0.0165 | 5.76 | 30.194 | 14 |

## The run that the report quotes

```
DAV:  11    -0.727809606639E+03    0.28275E-05   -0.27644E-05  3144   0.197E-02    0.325E-01
DAV:  12    -0.727809607813E+03   -0.11744E-05   -0.37259E-06  2640   0.519E-03    0.312E-01
DAV:  13    -0.727809603754E+03    0.40593E-05   -0.72387E-06  2608   0.965E-03    0.233E-01
DAV:  14    -0.727809604160E+03   -0.40585E-06   -0.18911E-05  2784   0.137E-02    0.972E-02
DAV:  15    -0.727809605603E+03   -0.14437E-05   -0.40380E-06  2864   0.605E-03    0.263E-02
DAV:  16    -0.727809604660E+03    0.94347E-06   -0.86266E-07  1656   0.353E-03    0.383E-02
DAV:  17    -0.727809604900E+03   -0.23999E-06   -0.80228E-07  1640   0.325E-03
   1 F= -.72780960E+03 E0= -.72780960E+03  d E =-.153986E-33
```

```
  FREE ENERGIE OF THE ION-ELECTRON SYSTEM (eV)
  ---------------------------------------------------
  free  energy   TOTEN  =      -727.80960490 eV

  energy  without entropy=     -727.80960490  energy(sigma->0) =     -727.80960490
 POSITION                                       TOTAL-FORCE (eV/Angst)
 -----------------------------------------------------------------------------------
     -7.70421     -4.47066     -6.91725        -0.077676     -0.014012      0.034341
    -10.79615     -9.70817     -6.99465        -0.002541      0.002757     -0.001416
     -8.31837     -7.64350     -5.45306        -0.043007      0.051440     -0.010914
    -10.69851     -6.21657     -7.41708        -0.037263     -0.006540     -0.041104
    -10.77029     -3.44257     -5.45344        -0.042354      0.030071     -0.006923
    -13.78747     -4.58490     -6.99504         0.000439     -0.001668     -0.002530
     -8.32386     -4.82982     -3.49880        -0.033530     -0.005154     -0.049840
    -13.17031     -7.65921     -5.47525        -0.016464     -0.006632     -0.002114
     -7.75668     -7.90220     -1.88574        -0.001311      0.004189     -0.003101
    -10.71856     -9.04602     -3.49073        -0.000720      0.005938     -0.008038
    -10.76933     -6.25740     -1.48780         0.002304      0.005020     -0.012082
    -13.17249     -4.84266     -3.49085        -0.000309     -0.003110     -0.007709
    -10.72116     -2.82590     -1.88572         0.005533      0.000595     -0.001251
    -13.76190     -8.00464     -1.98683        -0.002719     -0.000915     -0.001771
    -16.09873     -9.36904     -0.09359        -0.003302     -0.002439      0.002113
     -5.35102     -6.65632     -3.81431        -0.000755     -0.000182     -0.003881
    -18.30253    -10.65650     -3.78409        -0.006073     -0.000305     -0.002601
     -5.21581     -3.01504     -5.09351        -0.002391     -0.000979     -0.007997
     -3.20194     -5.21751     -0.10400         0.007487     -0.000390      0.003311
     -8.45425     -1.34232     -3.81403         0.001915      0.000231     -0.002408
     -7.73720     -4.48761     -0.27800        -0.008217     -0.004234     -0.008603
     -6.14387     -0.17765     -0.10320         0.000987      0.005861     -0.000574
    -13.92520    -10.80822     -7.61929         0.001636     -0.002316     -0.003316
    -16.28212     -6.77210     -7.61935        -0.004988      0.003056     -0.001474
     -9.44728     -5.47447     -5.53097         0.634250      0.013602      0.026566
    -10.74072     -7.75963     -5.54859        -0.063289     -0.067455      0.015806
    -12.06318     -5.49438     -5.54878        -0.207445     -0.017186      0.019894
     -9.43314     -6.99360     -3.38026        -0.027341     -0.003293     -0.014959
    -10.75346     -4.73222     -3.38045        -0.077542      0.012579      0.077388
    -12.06194     -7.01226     -3.40083         0.004685      0.001472      0.015187
 -----------------------------------------------------------------------------------
    total drift:                               -0.001096     -0.001009      0.000176
```

## Frequencies at the wave vectors that the supercell holds, in THz

Further known sources of error: the phonons' missing dipole–dipole term.
